# A pull to the peak of the stress for F1-2: Na2Li2TiSiF12

Its self-consistent runs, the preliminary ones and those for corrections included. Energies and band edges depend on the cutoff and k-points, and different programs and functionals share no zero. A gap that is reported also takes in k-points off these meshes
| Program | Functional | Cutoff (eV) | Cell | Å³/atom | k-points | Energy (eV) | Band edges on its mesh (eV) | Pressure (GPa) | Largest force (eV/Å) |
| --- | --- | --- | --- | --- | --- | --- | --- | --- | --- |
| Our DFT code | r2scan+rvv10 | 500 | Na2Li2Ti1Si1F12 | 11.352 | 20 | −16268.45189 | 0.1665 5.5251 | 0.008 | 0.0031 |
| Our DFT code | r2scan+rvv10 | 500 | Na2Li2Ti1Si1F12 | 11.352 | 68 | −16268.45206 | 0.1665 5.5251 | 0.008 | 0.0031 |
| Our DFT code | r2scan+rvv10 | 500 | Na2Li2Ti1Si1F12 | 11.401 | 30 | −16268.44765 | 0.1232 5.4837 | −0.235 | 0.0008 |
| Our DFT code | r2scan+rvv10 | 500 | Na2Li2Ti1Si1F12 | 11.516 | 30 | −16268.44336 | 0.0351 5.3951 | −0.627 | 0.0005 |
| Our DFT code | r2scan+rvv10 | 500 | Na2Li2Ti1Si1F12 | 11.516 | 30 | −16268.44258 | 0.0519 5.3870 | −0.706 | 0.0002 |
| Our DFT code | r2scan+rvv10 | 500 | Na2Li2Ti1Si1F12 | 11.401 | 30 | −16268.44372 | 0.1148 5.4884 | −0.241 | 0.0010 |
| Our DFT code | r2scan+rvv10 | 500 | Na2Li2Ti1Si1F12 | 11.396 | 30 | −16268.44776 | 0.1284 5.4875 | −0.223 | 0.0009 |
| Our DFT code | r2scan+rvv10 | 500 | Na2Li2Ti1Si1F12 | 11.520 | 30 | −16268.38690 | 0.0399 5.3852 | −0.806 | 0.0007 |
| Our DFT code | r2scan+rvv10 | 500 | Na2Li2Ti1Si1F12 | 11.533 | 30 | −16268.38698 | 0.0301 5.3752 | −0.850 | 0.0009 |
| Our DFT code | r2scan+rvv10 | 500 | Na2Li2Ti1Si1F12 | 11.701 | 30 | −16268.20629 | −0.0417 5.2529 | −1.425 | 0.0008 |
| Our DFT code | r2scan+rvv10 | 500 | Na2Li2Ti1Si1F12 | 11.747 | 30 | −16268.20700 | −0.0783 5.2194 | −1.549 | 0.0004 |
| Our DFT code | r2scan+rvv10 | 500 | Na2Li2Ti1Si1F12 | 11.946 | 30 | −16267.93750 | −0.1679 5.0987 | −1.850 | 0.0049 |
| Our DFT code | r2scan+rvv10 | 500 | Na2Li2Ti1Si1F12 | 12.029 | 30 | −16267.93924 | −0.2330 5.0431 | −2.061 | 0.0067 |
| Our DFT code | r2scan+rvv10 | 500 | Na2Li2Ti1Si1F12 | 12.301 | 30 | −16267.64777 | −0.3794 4.9637 | −0.863 | 0.0009 |
| Our DFT code | r2scan+rvv10 | 500 | Na2Li2Ti1Si1F12 | 12.610 | 30 | −16267.67600 | −0.5525 4.7830 | −0.971 | 0.0039 |
| Our DFT code | r2scan+rvv10 | 500 | Na2Li2Ti1Si1F12 | 12.833 | 30 | −16267.68182 | −0.6769 4.6506 | −1.124 | 0.0029 |
| Our DFT code | r2scan+rvv10 | 500 | Na2Li2Ti1Si1F12 | 12.824 | 30 | −16267.68183 | −0.6729 4.6569 | −1.092 | 0.0039 |
| Our DFT code | r2scan+rvv10 | 500 | Na2Li2Ti1Si1F12 | 11.889 | 30 | −16268.08185 | −0.1563 5.1243 | −1.875 | 0.0030 |
| Our DFT code | r2scan+rvv10 | 500 | Na2Li2Ti1Si1F12 | 12.166 | 30 | −16267.78756 | −0.3092 4.9902 | −1.834 | 0.0078 |
| Our DFT code | r2scan+rvv10 | 500 | Na2Li2Ti1Si1F12 | 12.256 | 30 | −16267.78980 | −0.3763 4.9417 | −1.902 | 0.0068 |
| Our DFT code | r2scan+rvv10 | 500 | Na2Li2Ti1Si1F12 | 12.306 | 30 | −16267.79020 | −0.4137 4.9135 | −1.950 | 0.0052 |
| Our DFT code | r2scan+rvv10 | 500 | Na2Li2Ti1Si1F12 | 11.959 | 30 | −16268.01235 | −0.1968 5.0834 | −1.984 | 0.0046 |
| Our DFT code | r2scan+rvv10 | 500 | Na2Li2Ti1Si1F12 | 12.167 | 30 | −16267.86394 | −0.3222 4.9713 | −2.126 | 0.0033 |
| Our DFT code | r2scan+rvv10 | 500 | Na2Li2Ti1Si1F12 | 12.148 | 30 | −16267.86402 | −0.3096 4.9850 | −2.060 | 0.0104 |
